# A search for the first reaction for F3-1: K2AgPb3AuO6

Its self-consistent runs, the preliminary ones and those for corrections included. Energies and band edges depend on the cutoff and k-points, and different programs and functionals share no zero
| Program | Functional | Cutoff (eV) | Cell | Å³/atom | k-points | Energy (eV) | Pressure (GPa) | Largest force (eV/Å) |
| --- | --- | --- | --- | --- | --- | --- | --- | --- |
| VASP | r2scan+rvv10 (spin) | 500 | Ag1Au1 | 17.604 | 24 | −68.32530 |  | 0.0000 |
| VASP | r2scan+rvv10 | 600 | Ag1Au1 | 17.096 | 60 | −68.33997 | −0.061 | 0.0000 |
| VASP | r2scan+rvv10 (spin) | 500 | Ag1Au1 | 17.096 | 120 | −68.32110 |  | 0.0000 |
| VASP | r2scan+rvv10 | 500 | Ag1Au1 | 17.096 | 120 | −68.32110 |  | 0.0000 |
| VASP | r2scan+rvv10 | 600 | Ag1Au1 | 17.096 | 275 | −68.34628 | −0.111 | 0.0000 |
| VASP | r2scan+rvv10 (spin) | 500 | Pb2O2 | 21.230 | 15 | −127.69111 |  | 0.1246 |
| VASP | r2scan+rvv10 | 600 | Pb2O2 | 19.862 | 9 | −127.71699 | 0.053 | 0.0000 |
| VASP | r2scan+rvv10 | 600 | Pb2O2 | 19.862 | 39 | −127.71954 | 0.024 | 0.0107 |
| VASP | r2scan+rvv10 (spin) | 500 | K8Pb12O28 | 15.917 | 5 | −955.35296 |  | 0.1597 |
| VASP | r2scan+rvv10 | 600 | K8Pb12O28 | 15.473 | 4 | −955.46582 | 0.044 | 0.0145 |
| VASP | r2scan+rvv10 | 600 | K8Pb12O28 | 15.473 | 12 | −955.48476 | 0.047 | 0.0145 |
| VASP | r2scan+rvv10 (spin) | 500 | K4Pb4O8 | 17.769 | 14 | −323.57803 |  | 0.0906 |
| VASP | r2scan+rvv10 | 600 | K4Pb4O8 | 17.159 | 7 | −323.61507 | 0.102 | 0.0186 |
| VASP | r2scan+rvv10 | 600 | K4Pb4O8 | 17.159 | 42 | −323.62171 | 0.092 | 0.0214 |
| VASP | r2scan+rvv10 | 600 | O1H2 | 650.000 | 1 | −15.06425 | −0.002 | 0.0013 |
| VASP | r2scan+rvv10 | 600 | O1H2 | 650.000 | 1 | −15.06426 | −0.002 | 0.0012 |
| VASP | r2scan+rvv10 (spin) | 500 | H24O12 | 7.553 | 6 | −189.25167 |  | 0.1471 |
| VASP | r2scan+rvv10 | 600 | H24O12 | 7.623 | 6 | −189.36414 | 0.038 | 0.0126 |
| VASP | r2scan+rvv10 | 600 | H24O12 | 7.623 | 16 | −189.36403 | −0.232 | 0.0126 |
| VASP | r2scan+rvv10 (spin) | 500 | H24O12 | 7.799 | 6 | −189.14530 |  | 0.1302 |
| VASP | r2scan+rvv10 | 600 | H24O12 | 7.701 | 6 | −189.29031 | 0.011 | 0.0062 |
| VASP | r2scan+rvv10 | 600 | H24O12 | 7.701 | 18 | −189.29003 | −0.193 | 0.0065 |
| VASP | r2scan+rvv10 (spin) | 500 | H8O4 | 6.227 | 12 | −63.04217 |  | 0.1829 |
| VASP | r2scan+rvv10 | 600 | H8O4 | 6.065 | 12 | −63.09342 | 0.128 | 0.0228 |
| VASP | r2scan+rvv10 | 600 | H8O4 | 6.065 | 40 | −63.09322 | −0.156 | 0.0229 |
| VASP | r2scan+rvv10 (spin) | 500 | K2H6Pb1O6 | 10.917 | 10 | −146.40908 |  | 0.1508 |
| VASP | r2scan+rvv10 | 600 | K2H6Pb1O6 | 10.611 | 6 | −146.45842 | −0.015 | 0.0266 |
| VASP | r2scan+rvv10 | 600 | K2H6Pb1O6 | 10.611 | 30 | −146.46009 | −0.148 | 0.0260 |
| VASP | r2scan+rvv10 (spin) | 500 | Ag4Au3 | 17.611 | 16 | −224.06840 |  | 0.0350 |
| VASP | r2scan+rvv10 | 600 | Ag4Au3 | 17.110 | 21 | −223.78952 | 0.027 | 0.0051 |
| VASP | r2scan+rvv10 (spin) | 500 | Ag4Au3 | 17.110 | 47 | −223.76349 |  | 0.0639 |
| VASP | r2scan+rvv10 | 500 | Ag4Au3 | 17.110 | 47 | −223.76349 |  | 0.0588 |
| VASP | r2scan+rvv10 | 600 | Ag4Au3 | 17.110 | 83 | −223.83519 | −0.193 | 0.0642 |
| VASP | r2scan+rvv10 (spin) | 500 | Ag4Au6 | 17.627 | 8 | −371.96449 |  | 0.0350 |
| VASP | r2scan+rvv10 | 600 | Ag4Au6 | 17.082 | 12 | −372.35796 | 0.126 | 0.0029 |
| VASP | r2scan+rvv10 (spin) | 500 | Ag4Au6 | 17.082 | 28 | −372.26657 |  | 0.0187 |
| VASP | r2scan+rvv10 | 500 | Ag4Au6 | 17.082 | 28 | −372.26657 |  | 0.0211 |
| VASP | r2scan+rvv10 | 600 | Ag4Au6 | 17.082 | 44 | −372.32102 | 0.356 | 0.0327 |
| VASP | r2scan+rvv10 (spin) | 500 | K4Pb8O14 | 18.241 | 7 | −592.04523 |  | 0.1855 |
| VASP | r2scan+rvv10 | 600 | K4Pb8O14 | 17.625 | 6 | −592.14181 | −0.008 | 0.0059 |
| VASP | r2scan+rvv10 | 600 | K4Pb8O14 | 17.625 | 28 | −592.14137 | −0.047 | 0.0096 |
| VASP | r2scan+rvv10 (spin) | 500 | K8Pb4O12 | 16.220 | 6 | −391.68637 |  | 0.0422 |
| VASP | r2scan+rvv10 | 600 | K8Pb4O12 | 15.939 | 6 | −391.72167 | −0.003 | 0.0006 |
| VASP | r2scan+rvv10 | 600 | K8Pb4O12 | 15.939 | 10 | −391.72417 | 0.000 | 0.0005 |
